# A shear to the peak of the stress for F1-8: Cs3MgZnNiF9

Its self-consistent runs, the preliminary ones and those for corrections included. Energies and band edges depend on the cutoff and k-points, and different programs and functionals share no zero. A gap that is reported also takes in k-points off these meshes
| Program | Functional | Cutoff (eV) | Cell | Å³/atom | k-points | Energy (eV) | Band edges on its mesh (eV) | Pressure (GPa) | Largest force (eV/Å) |
| --- | --- | --- | --- | --- | --- | --- | --- | --- | --- |
| Our DFT code | r2scan+rvv10 (spin) | 500 | Cs6Mg2Zn2Ni2F18 | 15.869 | 11 | −70898.55021 | 5.1601 8.7783 | −0.026 | 0.0607 |
| Our DFT code | r2scan+rvv10 (spin) | 500 | Cs6Mg2Zn2Ni2F18 | 15.866 | 11 | −70898.55177 | 5.1792 8.8012 | −0.001 | 0.0083 |
| Our DFT code | r2scan+rvv10 (spin) | 500 | Cs6Mg2Zn2Ni2F18 | 15.866 | 31 | −70898.55169 | 5.1792 8.8012 | −0.001 | 0.0083 |
| Our DFT code | r2scan+rvv10 (spin) | 500 | Cs6Mg2Zn2Ni2F18 | 15.866 | 13 | −70898.54585 | 5.1829 8.7990 | −0.002 | 0.0017 |
| Our DFT code | r2scan+rvv10 (spin) | 500 | Cs6Mg2Zn2Ni2F18 | 16.025 | 13 | −70898.53332 | 5.0890 8.7014 | −0.500 | 0.0012 |
| Our DFT code | r2scan+rvv10 (spin) | 500 | Cs6Mg2Zn2Ni2F18 | 16.025 | 13 | −70898.53293 | 5.0902 8.7056 | −0.499 | 0.0005 |
| Our DFT code | r2scan+rvv10 (spin) | 500 | Cs6Mg2Zn2Ni2F18 | 16.025 | 13 | −70898.52938 | 5.0543 8.6615 | −0.576 | 0.0012 |
| Our DFT code | r2scan+rvv10 (spin) | 500 | Cs6Mg2Zn2Ni2F18 | 15.865 | 13 | −70898.54586 | 5.1832 8.7996 | 0.001 | 0.0018 |
| Our DFT code | r2scan+rvv10 (spin) | 500 | Cs6Mg2Zn2Ni2F18 | 15.863 | 13 | −70898.45784 | 5.2007 8.7605 | 0.096 | 0.0014 |
| Our DFT code | r2scan+rvv10 (spin) | 500 | Cs6Mg2Zn2Ni2F18 | 15.891 | 13 | −70898.45813 | 5.1815 8.7406 | −0.001 | 0.0022 |
| Our DFT code | r2scan+rvv10 (spin) | 500 | Cs6Mg2Zn2Ni2F18 | 15.925 | 13 | −70898.18048 | 5.1784 8.6582 | 0.154 | 0.0005 |
| Our DFT code | r2scan+rvv10 (spin) | 500 | Cs6Mg2Zn2Ni2F18 | 15.969 | 13 | −70898.18175 | 5.1446 8.6240 | −0.002 | 0.0025 |
| Our DFT code | r2scan+rvv10 (spin) | 500 | Cs6Mg2Zn2Ni2F18 | 16.046 | 13 | −70897.73034 | 5.1063 8.5062 | 0.159 | 0.0005 |
| Our DFT code | r2scan+rvv10 (spin) | 500 | Cs6Mg2Zn2Ni2F18 | 16.090 | 13 | −70897.73286 | 5.0696 8.4702 | −0.004 | 0.0012 |
| Our DFT code | r2scan+rvv10 (spin) | 500 | Cs6Mg2Zn2Ni2F18 | 16.212 | 13 | −70897.12034 | 4.9873 8.3146 | 0.130 | 0.0071 |
| Our DFT code | r2scan+rvv10 (spin) | 500 | Cs6Mg2Zn2Ni2F18 | 16.249 | 13 | −70897.12466 | 4.9560 8.2842 | −0.016 | 0.0100 |
| Our DFT code | r2scan+rvv10 (spin) | 500 | Cs6Mg2Zn2Ni2F18 | 16.408 | 13 | −70896.36738 | 4.8304 8.0955 | 0.110 | 0.0048 |
| Our DFT code | r2scan+rvv10 (spin) | 500 | Cs6Mg2Zn2Ni2F18 | 16.438 | 13 | −70896.37486 | 4.8046 8.0716 | −0.006 | 0.0099 |
| Our DFT code | r2scan+rvv10 (spin) | 500 | Cs6Mg2Zn2Ni2F18 | 16.627 | 13 | −70895.49904 | 4.6454 7.8671 | 0.155 | 0.0074 |
| Our DFT code | r2scan+rvv10 (spin) | 500 | Cs6Mg2Zn2Ni2F18 | 16.670 | 13 | −70895.51542 | 4.6091 7.8377 | 0.032 | 0.0065 |
| Our DFT code | r2scan+rvv10 (spin) | 500 | Cs6Mg2Zn2Ni2F18 | 16.903 | 13 | −70894.57367 | 4.4187 7.6277 | 0.251 | 0.0076 |
| Our DFT code | r2scan+rvv10 (spin) | 500 | Cs6Mg2Zn2Ni2F18 | 17.007 | 13 | −70894.62983 | 4.3458 7.5737 | 0.063 | 0.0077 |
| Our DFT code | r2scan+rvv10 (spin) | 500 | Cs6Mg2Zn2Ni2F18 | 17.053 | 13 | −70894.65251 | 4.3151 7.5525 | 0.047 | 0.0055 |
| Our DFT code | r2scan+rvv10 (spin) | 500 | Cs6Mg2Zn2Ni2F18 | 17.191 | 13 | −70894.71273 | 4.2410 7.5024 | −0.050 | 0.0057 |
| Our DFT code | r2scan+rvv10 (spin) | 500 | Cs6Mg2Zn2Ni2F18 | 17.123 | 13 | −70894.68359 | 4.2800 7.5277 | −0.005 | 0.0082 |
| Our DFT code | r2scan+rvv10 (spin) | 500 | Cs6Mg2Zn2Ni2F18 | 17.578 | 13 | −70893.93023 | 3.9431 7.2717 | 0.863 | 0.0034 |
| Our DFT code | r2scan+rvv10 (spin) | 500 | Cs6Mg2Zn2Ni2F18 | 18.010 | 13 | −70894.32213 | 3.7013 7.1315 | 1.037 | 0.0052 |
| Our DFT code | r2scan+rvv10 (spin) | 500 | Cs6Mg2Zn2Ni2F18 | 18.437 | 13 | −70894.67317 | 3.4933 6.9989 | 0.864 | 0.0072 |
| Our DFT code | r2scan+rvv10 (spin) | 500 | Cs6Mg2Zn2Ni2F18 | 18.845 | 13 | −70894.94670 | 3.3161 6.8793 | 0.595 | 0.0113 |
| Our DFT code | r2scan+rvv10 (spin) | 500 | Cs6Mg2Zn2Ni2F18 | 19.236 | 13 | −70895.13010 | 3.1643 6.7717 | 0.330 | 0.0119 |
| Our DFT code | r2scan+rvv10 (spin) | 500 | Cs6Mg2Zn2Ni2F18 | 19.616 | 13 | −70895.22213 | 3.0350 6.6362 | 0.083 | 0.0037 |
| Our DFT code | r2scan+rvv10 (spin) | 500 | Cs6Mg2Zn2Ni2F18 | 19.717 | 13 | −70895.23200 | 3.0005 6.5958 | 0.010 | 0.0043 |
| Our DFT code | r2scan+rvv10 (spin) | 500 | Cs6Mg2Zn2Ni2F18 | 19.716 | 13 | −70895.23188 | 3.0002 6.5944 | 0.009 | 0.0052 |
| Our DFT code | r2scan+rvv10 (spin) | 500 | Cs6Mg2Zn2Ni2F18 | 19.721 | 13 | −70895.23202 | 2.9970 6.5902 | −0.005 | 0.0075 |
| Our DFT code | r2scan+rvv10 (spin) | 500 | Cs6Mg2Zn2Ni2F18 | 19.719 | 13 | −70895.23184 | 2.9981 6.5915 | −0.001 | 0.0073 |
| Our DFT code | r2scan+rvv10 (spin) | 500 | Cs6Mg2Zn2Ni2F18 | 16.897 | 13 | −70895.09935 | 4.4409 7.6712 | −0.090 | 0.0081 |
| Our DFT code | r2scan+rvv10 (spin) | 500 | Cs6Mg2Zn2Ni2F18 | 16.856 | 13 | −70895.08335 | 4.4669 7.6965 | 0.006 | 0.0094 |
| Our DFT code | r2scan+rvv10 (spin) | 500 | Cs6Mg2Zn2Ni2F18 | 17.350 | 13 | −70894.28660 | 4.1207 7.3966 | 0.250 | 0.0070 |
| Our DFT code | r2scan+rvv10 (spin) | 500 | Cs6Mg2Zn2Ni2F18 | 17.767 | 13 | −70894.55809 | 3.8761 7.2765 | 0.744 | 0.0062 |
| Our DFT code | r2scan+rvv10 (spin) | 500 | Cs6Mg2Zn2Ni2F18 | 18.198 | 13 | −70894.84589 | 3.6549 7.1407 | 0.716 | 0.0092 |
| Our DFT code | r2scan+rvv10 (spin) | 500 | Cs6Mg2Zn2Ni2F18 | 18.625 | 13 | −70895.07331 | 3.4547 7.0028 | 0.477 | 0.0080 |
| Our DFT code | r2scan+rvv10 (spin) | 500 | Cs6Mg2Zn2Ni2F18 | 19.031 | 13 | −70895.22178 | 3.2802 6.8752 | 0.226 | 0.0126 |
| Our DFT code | r2scan+rvv10 (spin) | 500 | Cs6Mg2Zn2Ni2F18 | 19.419 | 13 | −70895.28971 | 3.1303 6.7389 | −0.010 | 0.0090 |
| Our DFT code | r2scan+rvv10 (spin) | 500 | Cs6Mg2Zn2Ni2F18 | 19.392 | 13 | −70895.28774 | 3.1395 6.7483 | 0.025 | 0.0059 |
| Our DFT code | r2scan+rvv10 (spin) | 500 | Cs6Mg2Zn2Ni2F18 | 19.404 | 13 | −70895.28870 | 3.1317 6.7388 | −0.007 | 0.0092 |
| Our DFT code | r2scan+rvv10 (spin) | 500 | Cs6Mg2Zn2Ni2F18 | 19.401 | 13 | −70895.28834 | 3.1337 6.7410 | 0.001 | 0.0073 |
